# Inelastic neutron scattering: Np5Ge4F28, polymorph F2

The nominal charges in Np5Ge4F28 are Np +4, Ge +2 and F -1.

Inelastic neutron scattering of polymorph F2: peaks of a powder's coherent one-phonon spectrum at 20 K, from PET-OMat's phonons, averaged over Q from 2 to 10 1/Å
Polymorph F2's values are those of ordering F2-1 (P1, 37 atoms) alone. It stands for 100% of the weight at 300 K, which is its own and that of any other orderings that weren't calculated and are assigned to it. It is periodic, so disorder among the sites isn't included.
A peak is a bin, 0.94 meV wide, that stands over three combined standard errors above the dip between it and any higher one. The search starts after the first bin that lies wholly above 0.1 THz, and at most the ten highest are listed.
| Energy (meV) | THz | S (fm² per meV and atom) | Standard error of S over ten batches of directions |
| --- | --- | --- | --- |
| 2.3 | 0.57 | 0.3714 | ±0.0110 |
| 12.6 | 3.06 | 0.2125 | ±0.0022 |
| 18.3 | 4.42 | 0.1542 | ±0.0013 |
| 21.1 | 5.09 | 0.1290 | ±0.0014 |
| 27.6 | 6.68 | 0.0748 | ±0.0016 |
| 30.4 | 7.36 | 0.0618 | ±0.0011 |
| 32.3 | 7.81 | 0.0540 | ±0.0006 |
| 36.1 | 8.72 | 0.0576 | ±0.0005 |
| 40.7 | 9.85 | 0.0480 | ±0.0007 |
| 42.6 | 10.30 | 0.0267 | ±0.0006 |

Limits and warnings
The bars cover the sampling alone. Incoherent scattering, absorption, scattering by several phonons and the modes' widths are left out, as is which Q and E an instrument can reach.
For these phonons DFT's structure of F2 was relaxed afresh in PET-OMat, which changed it by 11.0% in volume and up to 0.62 Å in an atom's place. The phonons are those of the result, which can differ from the search's structure too.
In F2 46% of the rms force at 300 K isn't harmonic, so its values at that temperature and above are rough.
No separate long-range electric term is added to the phonons, so the splitting of longitudinal from transverse optical modes is missing at Γ and rough near it.
The potential has no spins, and magnetic scattering is left out.

Potential
The potential here is PET-OMat (pet-omat-s v1.0.0), an open one that learned PBE and covers these elements. It has no spin–orbit coupling, and no bar covers that. Np is given a mass of 237.05, and the heat and damage of radioactive decay are left out.

Wall time and hardware
The phonons, the pair distributions and the neutron spectra together, in PET-OMat, for F2 (37 atoms in the cell): 170 s on 60 CPU cores, of which the potential used 32.
